# The removal of an element for S39: K3Np5Br28

Its self-consistent runs, the preliminary ones and those for corrections included. Energies and band edges depend on the program, functional, cutoff and k-points. VASP's pressures are less well converged than its energies
| Program | Functional | Cutoff (eV) | Cell | Å³/atom | k-points | Energy (eV) | Pressure (GPa) | Largest force (eV/Å) |
| --- | --- | --- | --- | --- | --- | --- | --- | --- |
| VASP | r2scan+rvv10 (spin) | 500 | Np5Br28 | 48.098 | 3 | −817.31336 |  | 0.3993 |
| VASP | r2scan+rvv10 (spin) | 600 | Np5Br28 | 36.905 | 6 | −818.58567 | −0.012 | 0.0109 |
| VASP | r2scan+rvv10 (spin) | 600 | Np5Br28 | 35.886 | 7 | −818.80592 | 0.002 | 0.0147 |
| VASP | r2scan+rvv10 (spin) | 600 | Np5Br28 | 35.886 | 20 | −818.79651 | 0.002 | 0.1752 |
| VASP | r2scan+rvv10 (spin) | 500 | Np5Br28 | 40.042 | 4 | −817.83780 |  | 1.1629 |
| VASP | r2scan+rvv10 | 500 | Np5Br28 | 35.886 | 7 | −814.34877 |  | 0.4147 |
| VASP | r2scan+rvv10 (spin) | 500 | Np5Br28 | 35.886 | 7 | −818.77716 |  | 0.1836 |
| VASP | r2scan+rvv10 (spin) | 500 | Np5Br28 | 35.886 | 7 | −818.91881 |  | 0.1555 |
| VASP | r2scan+rvv10 (spin) | 500 | Np5Br28 | 35.886 | 7 | −819.07117 |  | 0.1661 |
| VASP | r2scan+rvv10 (spin) | 500 | Np5Br28 | 35.886 | 7 | −818.88477 |  | 0.1606 |
| VASP | r2scan+rvv10 (spin) | 500 | Np5Br28 | 35.886 | 7 | −818.86571 |  | 0.2284 |
| VASP | r2scan+rvv10 (spin) | 500 | Np5Br28 | 35.886 | 7 | −819.07198 |  | 0.1660 |
| VASP | r2scan+rvv10 (spin) | 500 | Np5Br28 | 35.886 | 7 | −819.07501 |  | 0.1694 |
| VASP | r2scan+rvv10 (spin) | 600 | Np5Br28 | 35.871 | 11 | −818.80835 | −0.001 | 0.0097 |
| VASP | r2scan+rvv10 (spin) | 600 | Np5Br28 | 35.828 | 7 | −819.10591 | 0.001 | 0.0049 |
| VASP | r2scan+rvv10 (spin) | 600 | Np5Br28 | 35.825 | 11 | −819.10600 | 0.001 | 0.0021 |
| VASP | r2scan+rvv10 (spin) | 500 | Np2Br8 | 31.067 | 5 | −285.93790 |  | 0.0889 |
| VASP | r2scan+rvv10 (spin) | 600 | Np2Br8 | 29.328 | 8 | −286.02368 | −0.015 | 0.0086 |
| VASP | r2scan+rvv10 (spin) | 500 | Np2Br8 | 29.328 | 14 | −286.41523 |  | 0.1392 |
| VASP | r2scan+rvv10 (spin) | 500 | Np2Br8 | 29.328 | 14 | −286.01721 |  | 0.0081 |
| VASP | r2scan+rvv10 (spin) | 500 | Np4Br16 | 29.328 | 20 | −573.06145 |  | 0.0911 |
| VASP | r2scan+rvv10 (spin) | 500 | Np4Br16 | 29.328 | 20 | −573.04864 |  | 0.0954 |
| VASP | r2scan+rvv10 (spin) | 500 | Np4Br16 | 29.328 | 20 | −573.02664 |  | 0.2426 |
| VASP | r2scan+rvv10 (spin) | 500 | Np2Br8 | 29.323 | 14 | −285.89379 |  | 0.1340 |
| VASP | r2scan+rvv10 (spin) | 500 | Np2Br8 | 29.328 | 8 | −286.01598 |  | 0.0081 |
| VASP | r2scan+rvv10 (spin) | 500 | Np2Br8 | 29.323 | 14 | −286.52716 |  | 0.0854 |
| VASP | r2scan+rvv10 (spin) | 600 | Np4Br16 | 29.431 | 7 | −573.11321 | −0.004 | 0.0290 |
| VASP | r2scan+rvv10 (spin) | 600 | Np4Br16 | 29.431 | 21 | −573.11713 | 0.012 | 0.0258 |
| VASP | r2scan+rvv10 (spin) | 500 | Np2Br8 | 36.839 | 8 | −286.27896 |  | 0.1064 |
| VASP | r2scan+rvv10 (spin) | 600 | Np2Br8 | 33.816 | 8 | −286.41279 | −0.022 | 0.0286 |
| VASP | r2scan+rvv10 (spin) | 600 | Np2Br8 | 33.762 | 8 | −286.41292 | −0.009 | 0.0009 |
| VASP | r2scan+rvv10 | 500 | Np2Br8 | 33.762 | 8 | −281.45445 |  | 0.1364 |
| VASP | r2scan+rvv10 (spin) | 500 | Np2Br8 | 33.762 | 8 | −286.40495 |  | 0.0029 |
| VASP | r2scan+rvv10 (spin) | 500 | Np2Br8 | 33.762 | 8 | −286.39641 |  | 0.0119 |
| VASP | r2scan+rvv10 (spin) | 500 | Np4Br16 | 33.762 | 6 | −572.79691 |  | 0.0113 |
| VASP | r2scan+rvv10 (spin) | 500 | Np2Br8 | 33.762 | 9 | −286.40282 |  | 0.0034 |
| VASP | r2scan+rvv10 (spin) | 600 | Np2Br8 | 33.762 | 24 | −286.41313 | 0.014 | 0.0015 |
| VASP | r2scan+rvv10 (spin) | 500 | Np2Br8 | 36.839 | 14 | −286.27899 |  | 0.1043 |
| VASP | r2scan+rvv10 (spin) | 500 | Np2Br8 | 36.839 | 14 | −286.27507 |  | 0.1153 |
| VASP | r2scan+rvv10 (spin) | 500 | Np4Br16 | 36.839 | 10 | −572.56180 |  | 0.1207 |
| VASP | r2scan+rvv10 (spin) | 500 | Np2Br8 | 36.839 | 16 | −286.27920 |  | 0.1035 |
| VASP | r2scan+rvv10 (spin) | 600 | Np5Br28 | 35.825 | 11 | −819.10590 | 0.014 | 0.0053 |

Further known sources of error: the choice of spin order or orbital filling.
